# Local structure and the atoms' vibrations: Cr2Se2O7, polymorph S5

The nominal charges in Cr2Se2O7 are Cr +3, Se +4 and O -2.

Local structure and the atoms' vibrations of polymorph S5: near contacts, from the learned potential's harmonic phonons
| Pair | Contacts in the primitive cell | Mean length (Å) | Static variance (Å²) | Thermal σ² at 20 K (Å²) | At 300 K | Range of lengths (Å) | Range of σ² at 300 K |
| --- | --- | --- | --- | --- | --- | --- | --- |
| Cr–O | 24 | 1.986 | 0.0037 | 0.0027 | 0.0036 | 1.899 to 2.081 | 0.0027 to 0.0047 |
| Se–O | 12 | 1.712 | 0.0003 | 0.0017 | 0.0019 | 1.672 to 1.726 | 0.0016 to 0.0020 |

The atoms' vibrations in S5, where β is the reduced partition function ratio for a nominal isotope one unit heavier than the element's mean mass
| Element | Kinetic energy at 300 K (meV) | Mean force constant (N/m) | 1000 ln β per mass unit at 300 K | At 600 K |
| --- | --- | --- | --- | --- |
| O | 56.42 | 258 | 40.14 | 11.12 |
| Cr | 47.15 | 373 | 6.11 | 1.62 |
| Se | 46.33 | 538 | 3.65 | 1.00 |

Limits and warnings
The motion is harmonic, so the peaks are symmetric. These values have no error bar of their own.
The potential has no spins, so magnetic order, its heat capacity and its coupling to the lattice are left out.
No separate long-range electric term is added to the phonons, so the splitting of longitudinal from transverse optical modes is missing at Γ and rough near it.

Wall time and hardware
The phonons, the pair distributions and the neutron spectra together, in the learned potential, for S5 (22 atoms in the cell): 32 s on one H100 and 20 CPU cores, both shared with up to five other calculations.
